# More states and competing phases in DFT: CaCu5P4O16

DFT here is VASP in r²SCAN+rVV10.

S19, as DFT relaxed it:
P1; a 4.834, b 5.266, c 23.757, α 89.7, β 89.7, γ 69.2
Ca 0.300 0.347 0.328
Ca 0.136 0.184 0.592
Cu 0.671 0.861 0.416
Cu 0.008 0.008 0.238
Cu 0.752 0.632 0.161
Cu 0.526 0.999 0.999
Cu 0.257 0.634 0.074
Cu 0.794 0.365 0.923
Cu 0.290 0.360 0.838
Cu 0.018 0.002 0.762
Cu 0.773 0.678 0.678
Cu 0.440 0.522 0.501
P 0.048 0.300 0.444
P 0.407 0.236 0.180
P 0.638 0.707 0.293
P 0.911 0.243 0.054
P 0.139 0.757 0.943
P 0.396 0.244 0.706
P 0.640 0.754 0.815
P 0.802 0.827 0.554
O 0.250 0.230 0.237
O 0.250 0.063 0.409
O 0.780 0.419 0.315
O 0.308 0.751 0.284
O 0.676 0.916 0.335
O 0.746 0.238 0.997
O 0.208 0.498 0.149
O 0.703 0.274 0.193
O 0.788 0.757 0.238
O 0.041 0.561 0.413
O 0.206 0.279 0.039
O 0.740 0.278 0.451
O 0.441 0.982 0.147
O 0.712 0.503 0.085
O 0.938 0.986 0.086
O 0.304 0.761 0.999
O 0.241 0.241 0.763
O 0.338 0.495 0.911
O 0.837 0.496 0.847
O 0.343 0.721 0.801
O 0.619 0.011 0.846
O 0.654 0.778 0.499
O 0.198 0.478 0.669
O 0.704 0.262 0.713
O 0.806 0.757 0.758
O 0.113 0.012 0.910
O 0.761 0.620 0.597
O 0.842 0.722 0.957
O 0.402 0.981 0.676
O 0.132 0.785 0.545
O 0.187 0.304 0.502
O 0.660 0.116 0.576
Ca has 7 O at 2.27–2.50 Å; Cu has 4 or 5 O at 1.92–2.19 Å; P has 4 O at 1.51–1.57 Å.

The relaxation of S19 on the coarser k-mesh, printed by the script:
step   energy/eV  volume/Å³  force/(eV/Å)  pressure/GPa  cycles
   1  -485.41157    566.597        0.2841         0.603      39
   2  -485.44094    565.021        0.0544        -0.076      14
   3  -485.44145    565.162        0.0806        -0.014      15
   4  -485.44287    564.894        0.0277         0.094      14
   5  -485.43525    564.894        0.1218         0.026       5
   6  -485.43651    565.234        0.0351         0.054      14

VASP's OSZICAR for S19, on the final 5×5×1 k-mesh:
       N       E                     dE             d eps       ncg     rms          rms(c)
DAV:   1     0.536482807807E+04    0.53648E+04   -0.19578E+05 12520   0.185E+03
DAV:   2     0.229702405643E+03   -0.51351E+04   -0.47879E+04 15880   0.853E+02
DAV:   3    -0.606269871665E+03   -0.83597E+03   -0.80226E+03 21470   0.296E+02
DAV:   4    -0.661261461019E+03   -0.54992E+02   -0.53744E+02 20310   0.981E+01
DAV:   5    -0.664961549229E+03   -0.37001E+01   -0.36480E+01 22470   0.225E+01
DAV:   6    -0.665183330337E+03   -0.22178E+00   -0.21948E+00 21090   0.596E+00    0.615E+01
DAV:   7    -0.513430811568E+03    0.15175E+03   -0.27725E+02 19860   0.725E+01    0.889E+01
DAV:   8    -0.494942259493E+03    0.18489E+02   -0.50486E+01 17530   0.410E+01    0.686E+01
DAV:   9    -0.492290741718E+03    0.26515E+01   -0.80821E+01 18770   0.292E+01    0.558E+01
DAV:  10    -0.489462271527E+03    0.28285E+01   -0.14606E+01 18960   0.231E+01    0.489E+01
DAV:  11    -0.488257858322E+03    0.12044E+01   -0.16983E+01 17720   0.247E+01    0.441E+01
DAV:  12    -0.488575432725E+03   -0.31757E+00   -0.41529E+01 16130   0.296E+01    0.540E+01
DAV:  13    -0.493228891701E+03   -0.46535E+01   -0.91359E+01 19200   0.280E+01    0.700E+01
DAV:  14    -0.485195892620E+03    0.80330E+01   -0.50192E+01 20000   0.204E+01    0.239E+01
DAV:  15    -0.485418775590E+03   -0.22288E+00   -0.17188E+01 17610   0.174E+01    0.227E+01
DAV:  16    -0.484787932813E+03    0.63084E+00   -0.18469E+00 15930   0.142E+01    0.178E+01
DAV:  17    -0.485268292600E+03   -0.48036E+00   -0.72993E+00 17360   0.119E+01    0.183E+01
DAV:  18    -0.484838090140E+03    0.43020E+00   -0.71495E+00 16650   0.113E+01    0.122E+01
DAV:  19    -0.485102529575E+03   -0.26444E+00   -0.29565E+00 19650   0.775E+00    0.101E+01
DAV:  20    -0.485265004863E+03   -0.16248E+00   -0.27172E-01 16970   0.370E+00    0.893E+00
DAV:  21    -0.485633747106E+03   -0.36874E+00   -0.18003E-01 17410   0.720E+00    0.576E+00
DAV:  22    -0.485714629168E+03   -0.80882E-01   -0.25320E-01 21290   0.422E+00    0.480E+00
DAV:  23    -0.485650796006E+03    0.63833E-01   -0.14280E-01 16280   0.464E+00    0.326E+00
DAV:  24    -0.485629536341E+03    0.21260E-01   -0.91045E-02 16840   0.216E+00    0.274E+00
DAV:  25    -0.485619665021E+03    0.98713E-02   -0.25193E-02 19540   0.110E+00    0.231E+00
DAV:  26    -0.485584869708E+03    0.34795E-01   -0.12957E-02 18890   0.168E+00    0.189E+00
DAV:  27    -0.485539908729E+03    0.44961E-01   -0.25020E-02 19100   0.295E+00    0.138E+00
DAV:  28    -0.485541138718E+03   -0.12300E-02   -0.35212E-02 17310   0.584E-01    0.130E+00
DAV:  29    -0.485541591360E+03   -0.45264E-03   -0.14926E-03 18600   0.242E-01    0.128E+00
DAV:  30    -0.485526346648E+03    0.15245E-01   -0.32812E-03 16360   0.129E+00    0.110E+00
DAV:  31    -0.485516935175E+03    0.94115E-02   -0.79062E-03 19600   0.127E+00    0.103E+00
DAV:  32    -0.485516898085E+03    0.37089E-04   -0.92695E-03 20200   0.425E-01    0.971E-01
DAV:  33    -0.485515344499E+03    0.15536E-02   -0.10737E-03 17420   0.256E-01    0.962E-01
DAV:  34    -0.485508501893E+03    0.68426E-02   -0.10990E-03 22800   0.841E-01    0.881E-01
DAV:  35    -0.485502303434E+03    0.61985E-02   -0.25798E-03 22310   0.971E-01    0.842E-01
DAV:  36    -0.485498081710E+03    0.42217E-02   -0.36714E-03 22610   0.812E-01    0.780E-01
DAV:  37    -0.485494594590E+03    0.34871E-02   -0.31969E-03 22850   0.799E-01    0.683E-01
DAV:  38    -0.485493431386E+03    0.11632E-02   -0.36359E-03 21340   0.366E-01    0.591E-01
DAV:  39    -0.485493490713E+03   -0.59327E-04   -0.56804E-04 16460   0.128E-01    0.579E-01
DAV:  40    -0.485493482241E+03    0.84725E-05   -0.16277E-05 10250   0.266E-02
   1 F= -.48549348E+03 E0= -.48549348E+03  d E =-.604655E-26  mag=     4.0086

S20, as DFT relaxed it:
P1; a 4.836, b 5.267, c 12.175, α 77.7, β 83.6, γ 69.2
Ca 0.819 0.550 0.830
Cu 0.208 0.144 0.655
Cu 0.981 0.897 0.488
Cu 0.722 0.607 0.336
Cu 0.507 0.127 0.011
Cu 0.235 0.681 0.165
P 0.149 0.878 0.902
P 0.369 0.193 0.382
P 0.591 0.604 0.599
P 0.893 0.302 0.127
O 0.192 0.139 0.495
O 0.296 0.610 0.857
O 0.782 0.336 0.671
O 0.286 0.593 0.583
O 0.579 0.838 0.661
O 0.749 0.348 0.014
O 0.178 0.481 0.318
O 0.663 0.214 0.410
O 0.757 0.661 0.485
O 0.198 0.125 0.818
O 0.193 0.351 0.100
O 0.818 0.912 0.920
O 0.398 0.966 0.319
O 0.687 0.536 0.189
O 0.918 0.017 0.193
O 0.286 0.877 0.012
Ca has 7 O at 2.31–2.50 Å; Cu has 4 or 5 O at 1.92–2.18 Å; P has 4 O at 1.52–1.57 Å.

The relaxation of S20 on the coarser k-mesh, printed by the script:
step   energy/eV  volume/Å³  force/(eV/Å)  pressure/GPa  cycles
   1  -242.68158    283.404        0.2576         0.616      28
   2  -242.69638    282.518        0.0502        -0.119      13
   3  -242.69634    282.707        0.0615         0.043      13
   4  -242.69767    282.564        0.0133         0.217      12
   5  -242.69644    283.417        0.0433        -0.096      14
   6  -242.69751    282.978        0.0061        -0.059      12

VASP's OSZICAR for S20, on the final 5×5×2 k-mesh:
       N       E                     dE             d eps       ncg     rms          rms(c)
DAV:   1     0.265643566762E+04    0.26564E+04   -0.97703E+04 12704   0.182E+03
DAV:   2     0.897035073152E+02   -0.25667E+04   -0.23921E+04 16432   0.833E+02
DAV:   3    -0.305230139403E+03   -0.39493E+03   -0.38103E+03 21064   0.289E+02
DAV:   4    -0.330653999230E+03   -0.25424E+02   -0.24806E+02 20888   0.944E+01
DAV:   5    -0.332176338405E+03   -0.15223E+01   -0.15002E+01 21888   0.196E+01
DAV:   6    -0.332277514923E+03   -0.10118E+00   -0.10038E+00 20928   0.558E+00    0.422E+01
DAV:   7    -0.251072474643E+03    0.81205E+02   -0.89016E+01 19920   0.653E+01    0.558E+01
DAV:   8    -0.246096096370E+03    0.49764E+01   -0.15689E+01 17896   0.376E+01    0.408E+01
DAV:   9    -0.244205713115E+03    0.18904E+01   -0.54012E+00 18680   0.284E+01    0.353E+01
DAV:  10    -0.242802086713E+03    0.14036E+01   -0.81069E+00 19584   0.273E+01    0.271E+01
DAV:  11    -0.242892348597E+03   -0.90262E-01   -0.67018E+00 20944   0.168E+01    0.183E+01
DAV:  12    -0.242818222454E+03    0.74126E-01   -0.16731E+00 18280   0.122E+01    0.102E+01
DAV:  13    -0.242704967538E+03    0.11325E+00   -0.76995E-01 20272   0.112E+01    0.615E+00
DAV:  14    -0.242673998160E+03    0.30969E-01   -0.39737E-01 18144   0.100E+01    0.356E+00
DAV:  15    -0.242696921556E+03   -0.22923E-01   -0.31977E-01 20416   0.580E+00    0.283E+00
DAV:  16    -0.242712424818E+03   -0.15503E-01   -0.62971E-02 20896   0.342E+00    0.203E+00
DAV:  17    -0.242715160146E+03   -0.27353E-02   -0.61646E-02 16304   0.196E+00    0.130E+00
DAV:  18    -0.242707044487E+03    0.81157E-02   -0.64432E-03 16320   0.194E+00    0.860E-01
DAV:  19    -0.242702534410E+03    0.45101E-02   -0.97665E-03 21744   0.146E+00    0.503E-01
DAV:  20    -0.242702091009E+03    0.44340E-03   -0.56096E-03 21952   0.626E-01    0.409E-01
DAV:  21    -0.242701382072E+03    0.70894E-03   -0.41130E-04 20104   0.543E-01    0.301E-01
DAV:  22    -0.242700886468E+03    0.49560E-03   -0.12936E-03 23584   0.705E-01    0.141E-01
DAV:  23    -0.242700884018E+03    0.24494E-05   -0.93543E-04 23280   0.302E-01    0.688E-02
DAV:  24    -0.242700885823E+03   -0.18047E-05   -0.19174E-04 15576   0.132E-01    0.670E-02
DAV:  25    -0.242700900088E+03   -0.14265E-04   -0.23044E-05 12424   0.812E-02    0.561E-02
DAV:  26    -0.242700891174E+03    0.89136E-05   -0.28128E-05 12872   0.112E-01    0.266E-02
DAV:  27    -0.242700886022E+03    0.51519E-05   -0.49609E-06  9888   0.476E-02
   1 F= -.24270089E+03 E0= -.24270089E+03  d E =-.142430E-15  mag=     4.9991

S21, as DFT relaxed it:
P-1; a 4.836, b 5.279, c 23.773, α 90.8, β 91.6, γ 110.9
Ca 2i 0.661 0.316 0.671
Cu 2i 0.266 0.826 0.584
Cu 2i 0.970 0.983 0.761
Cu 2i 0.240 0.615 0.837
Cu 1d 0.500 0.000 0.000
Cu 2i 0.756 0.626 0.925
Cu 1h 0.500 0.500 0.500
P 2i 0.883 0.259 0.553
P 2i 0.584 0.218 0.818
P 2i 0.329 0.680 0.706
P 2i 0.103 0.237 0.944
O 2i 0.730 0.206 0.762
O 2i 0.693 0.025 0.589
O 2i 0.183 0.393 0.682
O 2i 0.660 0.724 0.714
O 2i 0.281 0.887 0.664
O 2i 0.280 0.238 0.001
O 2i 0.788 0.482 0.850
O 2i 0.286 0.256 0.804
O 2i 0.190 0.733 0.761
O 2i 0.892 0.522 0.585
O 2i 0.811 0.274 0.959
O 2i 0.188 0.240 0.545
O 2i 0.554 0.967 0.851
O 2i 0.296 0.493 0.913
O 2i 0.068 0.978 0.912
O 2i 0.282 0.741 0.504
Ca has 7 O at 2.29–2.51 Å; Cu has 4 or 5 O at 1.92–2.14 Å; P has 4 O at 1.51–1.57 Å.

The relaxation of S21 on the coarser k-mesh, printed by the script:
step   energy/eV  volume/Å³  force/(eV/Å)  pressure/GPa  cycles
   1  -485.40816     568.01        0.2812         0.576      40
   2  -485.43729    566.603        0.0402         0.022      13
   3  -485.43824    566.749        0.0131        -0.048      15
   4  -485.44055    566.749        0.0145        -0.045      42
   5  -485.44064    566.753        0.0111         0.038      14

VASP's OSZICAR for S21, on the final 5×5×1 k-mesh:
       N       E                     dE             d eps       ncg     rms          rms(c)
DAV:   1     0.535309307312E+04    0.53531E+04   -0.19566E+05 12550   0.185E+03
DAV:   2     0.229617573066E+03   -0.51235E+04   -0.47773E+04 15930   0.851E+02
DAV:   3    -0.605651214451E+03   -0.83527E+03   -0.80134E+03 21440   0.294E+02
DAV:   4    -0.660868616435E+03   -0.55217E+02   -0.53960E+02 20370   0.982E+01
DAV:   5    -0.664515797242E+03   -0.36472E+01   -0.35921E+01 22280   0.224E+01
DAV:   6    -0.664746032980E+03   -0.23024E+00   -0.22795E+00 21250   0.607E+00    0.601E+01
DAV:   7    -0.508989555401E+03    0.15576E+03   -0.27491E+02 19690   0.687E+01    0.883E+01
DAV:   8    -0.494966408462E+03    0.14023E+02   -0.78594E+01 17790   0.378E+01    0.629E+01
DAV:   9    -0.491000017582E+03    0.39664E+01   -0.57693E+01 17600   0.306E+01    0.536E+01
DAV:  10    -0.487759565711E+03    0.32405E+01   -0.82312E+00 19530   0.187E+01    0.461E+01
DAV:  11    -0.485796939709E+03    0.19626E+01   -0.25801E+01 20590   0.257E+01    0.411E+01
DAV:  12    -0.484936218060E+03    0.86072E+00   -0.27584E+01 15760   0.298E+01    0.266E+01
DAV:  13    -0.483122231592E+03    0.18140E+01   -0.11946E+01 18690   0.187E+01    0.187E+01
DAV:  14    -0.484286173206E+03   -0.11639E+01   -0.24840E+00 19480   0.778E+00    0.163E+01
DAV:  15    -0.485192371903E+03   -0.90620E+00   -0.39768E-01 19200   0.619E+00    0.112E+01
DAV:  16    -0.485551614499E+03   -0.35924E+00   -0.94597E-01 19680   0.119E+01    0.638E+00
DAV:  17    -0.485592743211E+03   -0.41129E-01   -0.64541E-01 18900   0.487E+00    0.436E+00
DAV:  18    -0.485556830143E+03    0.35913E-01   -0.13463E-01 18550   0.293E+00    0.350E+00
DAV:  19    -0.485523988807E+03    0.32841E-01   -0.61277E-02 20660   0.262E+00    0.248E+00
DAV:  20    -0.485488290876E+03    0.35698E-01   -0.44406E-02 19700   0.335E+00    0.159E+00
DAV:  21    -0.485474509670E+03    0.13781E-01   -0.50429E-02 22570   0.203E+00    0.118E+00
DAV:  22    -0.485458681336E+03    0.15828E-01   -0.11728E-02 22040   0.180E+00    0.868E-01
DAV:  23    -0.485453911202E+03    0.47701E-02   -0.13698E-02 20910   0.146E+00    0.460E-01
DAV:  24    -0.485452356438E+03    0.15548E-02   -0.13579E-02 17260   0.668E-01    0.485E-01
DAV:  25    -0.485452903572E+03   -0.54713E-03   -0.50327E-03 16650   0.369E-01    0.586E-01
DAV:  26    -0.485453707977E+03   -0.80440E-03   -0.44567E-04 18910   0.161E-01    0.544E-01
DAV:  27    -0.485451749049E+03    0.19589E-02   -0.21695E-04 14620   0.463E-01    0.518E-01
DAV:  28    -0.485445347899E+03    0.64012E-02   -0.21924E-03 22800   0.161E+00    0.650E-01
DAV:  29    -0.485442154939E+03    0.31930E-02   -0.43414E-03 22490   0.124E+00    0.733E-01
DAV:  30    -0.485441869992E+03    0.28495E-03   -0.36861E-03 18980   0.403E-01    0.584E-01
DAV:  31    -0.485442067024E+03   -0.19703E-03   -0.10282E-03 18150   0.251E-01    0.538E-01
DAV:  32    -0.485442236026E+03   -0.16900E-03   -0.23701E-04 16790   0.232E-01    0.382E-01
DAV:  33    -0.485442799031E+03   -0.56301E-03   -0.10478E-03 20780   0.404E-01    0.218E-01
DAV:  34    -0.485442214905E+03    0.58413E-03   -0.57258E-04 18330   0.359E-01    0.183E-01
DAV:  35    -0.485441968394E+03    0.24651E-03   -0.18939E-04 18510   0.157E-01    0.177E-01
DAV:  36    -0.485441649769E+03    0.31863E-03   -0.37539E-05 11720   0.208E-01    0.179E-01
DAV:  37    -0.485441191611E+03    0.45816E-03   -0.14568E-04 15480   0.334E-01    0.168E-01
DAV:  38    -0.485441019246E+03    0.17236E-03   -0.59202E-04 22270   0.191E-01    0.151E-01
DAV:  39    -0.485441047173E+03   -0.27927E-04   -0.22262E-04 15330   0.770E-02    0.124E-01
DAV:  40    -0.485441045911E+03    0.12620E-05   -0.11230E-05  8670   0.207E-02
   1 F= -.48544105E+03 E0= -.48544105E+03  d E =-.910721E-40  mag=     5.9915

S22, as DFT relaxed it:
Cc; a 10.168, b 18.329, c 7.882, α 90.0, β 127.4, γ 90.0
Ca 4a 0.368 0.624 0.493
Cu 4a 0.773 0.814 0.349
Cu 4a 0.967 0.563 0.159
Cu 4a 0.781 0.685 0.854
Cu 4a 0.876 0.627 0.509
Cu 4a 0.489 0.568 0.159
P 4a 0.557 0.719 0.358
P 4a 0.688 0.968 0.160
P 4a 0.534 0.778 0.846
P 4a 0.214 0.970 0.158
O 4a 0.592 0.685 0.560
O 4a 0.659 0.937 0.960
O 4a 0.556 0.815 0.041
O 4a 0.492 0.795 0.324
O 4a 0.776 0.547 0.188
O 4a 0.750 0.954 0.700
O 4a 0.426 0.667 0.173
O 4a 0.336 0.919 0.350
O 4a 0.525 0.962 0.138
O 4a 0.720 0.715 0.376
O 4a 0.701 0.776 0.885
O 4a 0.320 0.583 0.848
O 4a 0.191 0.932 0.963
O 4a 0.960 0.797 0.304
O 4a 0.920 0.668 0.158
O 4a 0.047 0.972 0.123
Ca has 6 O at 2.27–2.49 Å; Cu has 4 or 5 O at 1.92–2.16 Å; P has 4 O at 1.50–1.57 Å.

The relaxation of S22 on the coarser k-mesh, printed by the script:
step   energy/eV  volume/Å³  force/(eV/Å)  pressure/GPa  cycles
   1  -484.92776    585.406        0.2461         0.646      22
   2  -484.95759    583.718        0.0381        -0.132      13
   3    -484.959    583.695        0.0088        -0.028      15

VASP's OSZICAR for S22, on the final 3×3×3 k-mesh:
       N       E                     dE             d eps       ncg     rms          rms(c)
DAV:   1     0.531009045971E+04    0.53101E+04   -0.19516E+05  9650   0.184E+03
DAV:   2     0.225576455813E+03   -0.50845E+04   -0.47380E+04 12480   0.842E+02
DAV:   3    -0.606140706487E+03   -0.83172E+03   -0.79732E+03 16400   0.290E+02
DAV:   4    -0.660598320907E+03   -0.54458E+02   -0.53251E+02 15900   0.972E+01
DAV:   5    -0.664119837008E+03   -0.35215E+01   -0.34746E+01 17230   0.217E+01
DAV:   6    -0.664337358285E+03   -0.21752E+00   -0.21551E+00 16380   0.584E+00    0.572E+01
DAV:   7    -0.496167855114E+03    0.16817E+03   -0.17174E+02 14860   0.597E+01    0.618E+01
DAV:   8    -0.490201761604E+03    0.59661E+01   -0.29637E+01 17180   0.208E+01    0.496E+01
DAV:   9    -0.484926402327E+03    0.52754E+01   -0.16933E+01 14430   0.177E+01    0.257E+01
DAV:  10    -0.484761800758E+03    0.16460E+00   -0.73658E+00 17830   0.126E+01    0.130E+01
DAV:  11    -0.484948603036E+03   -0.18680E+00   -0.15912E+00 12490   0.810E+00    0.372E+00
DAV:  12    -0.484935349249E+03    0.13254E-01   -0.29432E-01 14480   0.338E+00    0.200E+00
DAV:  13    -0.484944413256E+03   -0.90640E-02   -0.63909E-02 15370   0.119E+00    0.132E+00
DAV:  14    -0.484952958486E+03   -0.85452E-02   -0.13500E-02 14410   0.659E-01    0.667E-01
DAV:  15    -0.484956593742E+03   -0.36353E-02   -0.69514E-03 14390   0.426E-01    0.326E-01
DAV:  16    -0.484957771382E+03   -0.11776E-02   -0.20139E-03 14950   0.210E-01    0.158E-01
DAV:  17    -0.484957842171E+03   -0.70789E-04   -0.36432E-04 13870   0.142E-01    0.941E-02
DAV:  18    -0.484957845599E+03   -0.34281E-05   -0.21269E-04 14170   0.762E-02    0.527E-02
DAV:  19    -0.484957861799E+03   -0.16200E-04   -0.97499E-05  9530   0.495E-02    0.349E-02
DAV:  20    -0.484957878177E+03   -0.16378E-04   -0.36536E-05  7400   0.312E-02    0.232E-02
DAV:  21    -0.484957884954E+03   -0.67766E-05   -0.15806E-05  7210   0.265E-02
   1 F= -.48495788E+03 E0= -.48495788E+03  d E =-.130437E-11  mag=    10.0000

S24, as DFT relaxed it:
P-1; a 4.941, b 9.933, c 12.548, α 108.9, β 98.4, γ 96.9
Ca 2i 0.748 0.006 0.164
Cu 2i 0.719 0.474 0.840
Cu 2i 0.162 0.408 0.668
Cu 1h 0.500 0.500 0.500
Cu 2i 0.366 0.123 0.359
Cu 2i 0.241 0.726 0.982
Cu 1b 0.000 0.000 0.500
P 2i 0.202 0.331 0.893
P 2i 0.941 0.327 0.399
P 2i 0.568 0.171 0.624
P 2i 0.300 0.209 0.134
O 2i 0.173 0.385 0.511
O 2i 0.124 0.433 0.826
O 2i 0.529 0.328 0.690
O 2i 0.860 0.174 0.595
O 2i 0.001 0.580 0.673
O 2i 0.435 0.152 0.027
O 2i 0.972 0.170 0.339
O 2i 0.650 0.325 0.431
O 2i 0.344 0.119 0.510
O 2i 0.052 0.179 0.831
O 2i 0.980 0.173 0.095
O 2i 0.525 0.350 0.920
O 2i 0.505 0.932 0.313
O 2i 0.371 0.112 0.205
O 2i 0.898 0.614 0.990
O 2i 0.580 0.633 0.800
Ca has 6 O at 2.20–2.61 Å; Cu has 4 or 5 O at 1.91–2.15 Å; P has 4 O at 1.50–1.57 Å.

The relaxation of S24 on the coarser k-mesh, printed by the script:
step   energy/eV  volume/Å³  force/(eV/Å)  pressure/GPa  cycles
   1  -485.35017    568.563        0.2873         0.592      25
   2  -485.37788    566.258        0.0565         -0.12      14
   3  -485.37977     566.96        0.0566         0.043      14
   4  -485.38246    567.022        0.0199        -0.008      14

VASP's OSZICAR for S24, on the final 5×3×2 k-mesh:
       N       E                     dE             d eps       ncg     rms          rms(c)
DAV:   1     0.535874466298E+04    0.53587E+04   -0.19554E+05 15450   0.185E+03
DAV:   2     0.228583822202E+03   -0.51302E+04   -0.47815E+04 19690   0.851E+02
DAV:   3    -0.606810112572E+03   -0.83539E+03   -0.80053E+03 26340   0.295E+02
DAV:   4    -0.661489647335E+03   -0.54680E+02   -0.53439E+02 25100   0.976E+01
DAV:   5    -0.665114461563E+03   -0.36248E+01   -0.35749E+01 27550   0.225E+01
DAV:   6    -0.665335238122E+03   -0.22078E+00   -0.21866E+00 26060   0.594E+00    0.592E+01
DAV:   7    -0.502247214410E+03    0.16309E+03   -0.21454E+02 24320   0.659E+01    0.868E+01
DAV:   8    -0.493223536444E+03    0.90237E+01   -0.79869E+01 22760   0.347E+01    0.566E+01
DAV:   9    -0.488197167057E+03    0.50264E+01   -0.25964E+01 22300   0.295E+01    0.482E+01
DAV:  10    -0.485672310746E+03    0.25249E+01   -0.12608E+01 23050   0.286E+01    0.402E+01
DAV:  11    -0.488556143741E+03   -0.28838E+01   -0.21473E+01 26580   0.232E+01    0.518E+01
DAV:  12    -0.484767608217E+03    0.37885E+01   -0.24268E+01 20970   0.259E+01    0.200E+01
DAV:  13    -0.485189681921E+03   -0.42207E+00   -0.29976E+00 23660   0.100E+01    0.147E+01
DAV:  14    -0.485448360979E+03   -0.25868E+00   -0.76223E-01 22010   0.485E+00    0.911E+00
DAV:  15    -0.485457795656E+03   -0.94347E-02   -0.48357E-01 23090   0.635E+00    0.329E+00
DAV:  16    -0.485418830635E+03    0.38965E-01   -0.27464E-01 23440   0.400E+00    0.255E+00
DAV:  17    -0.485418649949E+03    0.18069E-03   -0.10895E-01 22420   0.143E+00    0.234E+00
DAV:  18    -0.485414023767E+03    0.46262E-02   -0.11359E-02 26480   0.715E-01    0.190E+00
DAV:  19    -0.485394862857E+03    0.19161E-01   -0.13951E-02 27720   0.221E+00    0.106E+00
DAV:  20    -0.485390306753E+03    0.45561E-02   -0.33724E-02 28130   0.157E+00    0.734E-01
DAV:  21    -0.485389750261E+03    0.55649E-03   -0.83255E-03 19970   0.458E-01    0.657E-01
DAV:  22    -0.485389039271E+03    0.71099E-03   -0.20718E-03 23270   0.287E-01    0.518E-01
DAV:  23    -0.485388359163E+03    0.68011E-03   -0.79163E-04 26010   0.193E-01    0.391E-01
DAV:  24    -0.485387795400E+03    0.56376E-03   -0.34601E-04 19740   0.165E-01    0.295E-01
DAV:  25    -0.485387390813E+03    0.40459E-03   -0.31397E-04 20930   0.131E-01    0.201E-01
DAV:  26    -0.485387056696E+03    0.33412E-03   -0.27267E-04 23250   0.175E-01    0.118E-01
DAV:  27    -0.485386976580E+03    0.80115E-04   -0.30303E-04 21750   0.953E-02    0.955E-02
DAV:  28    -0.485386920205E+03    0.56375E-04   -0.49040E-05 15200   0.551E-02    0.805E-02
DAV:  29    -0.485386850831E+03    0.69374E-04   -0.13110E-05 14050   0.810E-02    0.651E-02
DAV:  30    -0.485386800185E+03    0.50646E-04   -0.86490E-05 16590   0.102E-01    0.422E-02
DAV:  31    -0.485386784345E+03    0.15840E-04   -0.85142E-05 18550   0.955E-02    0.245E-02
DAV:  32    -0.485386788950E+03   -0.46049E-05   -0.69021E-05 15280   0.501E-02
   1 F= -.48538679E+03 E0= -.48538679E+03  d E =-.870498E-33  mag=     9.9991

S25, as DFT relaxed it:
P1; a 4.868, b 5.277, c 23.588, α 85.5, β 89.5, γ 69.2
Ca 0.753 0.298 0.918
Ca 0.671 0.813 0.660
Cu 0.743 0.450 0.174
Cu 0.227 0.479 0.085
Cu 0.484 0.887 0.011
Cu 0.980 0.115 0.750
Cu 0.211 0.432 0.834
Cu 0.294 0.335 0.572
Cu 0.528 0.693 0.487
Cu 0.792 0.082 0.411
Cu 0.015 0.787 0.250
Cu 0.289 0.122 0.325
P 0.398 0.052 0.194
P 0.098 0.664 0.953
P 0.880 0.099 0.067
P 0.588 0.867 0.809
P 0.338 0.441 0.697
P 0.145 0.467 0.435
P 0.913 0.912 0.544
P 0.632 0.522 0.306
O 0.276 0.631 0.010
O 0.197 0.323 0.162
O 0.689 0.346 0.099
O 0.172 0.145 0.051
O 0.926 0.830 0.100
O 0.731 0.900 0.751
O 0.243 0.411 0.918
O 0.791 0.656 0.966
O 0.711 0.119 0.011
O 0.427 0.808 0.161
O 0.286 0.843 0.798
O 0.691 0.083 0.210
O 0.119 0.910 0.919
O 0.785 0.600 0.841
O 0.569 0.113 0.842
O 0.193 0.368 0.752
O 0.318 0.446 0.492
O 0.194 0.736 0.675
O 0.719 0.131 0.580
O 0.216 0.935 0.535
O 0.924 0.636 0.575
O 0.795 0.549 0.250
O 0.339 0.223 0.402
O 0.852 0.426 0.449
O 0.750 0.931 0.486
O 0.295 0.248 0.654
O 0.337 0.492 0.291
O 0.667 0.395 0.706
O 0.118 0.736 0.403
O 0.834 0.248 0.337
O 0.606 0.764 0.339
O 0.236 0.023 0.251
Ca has 6 or 7 O at 2.18–2.51 Å; Cu has 4 or 5 O at 1.91–2.19 Å; P has 4 O at 1.50–1.57 Å.

The relaxation of S25 on the coarser k-mesh, printed by the script:
step   energy/eV  volume/Å³  force/(eV/Å)  pressure/GPa  cycles
   1  -485.40474    565.964        0.2773         0.631      52
   2  -485.43378    564.602        0.1371        -0.061      16
   3  -485.43785    564.712        0.0467        -0.058      15
   4  -485.43856    564.764        0.0159          0.07      15
   5  -485.48542    564.763         0.122         0.009      37
   6   -485.4865     564.69        0.0327         0.106      14

VASP's OSZICAR for S25, on the final 5×5×1 k-mesh:
       N       E                     dE             d eps       ncg     rms          rms(c)
DAV:   1     0.537197276973E+04    0.53720E+04   -0.19586E+05 12510   0.185E+03
DAV:   2     0.228089939513E+03   -0.51439E+04   -0.47968E+04 16010   0.853E+02
DAV:   3    -0.606974005218E+03   -0.83506E+03   -0.80102E+03 21570   0.294E+02
DAV:   4    -0.661758191031E+03   -0.54784E+02   -0.53559E+02 20310   0.982E+01
DAV:   5    -0.665383330272E+03   -0.36251E+01   -0.35735E+01 22420   0.222E+01
DAV:   6    -0.665604905615E+03   -0.22158E+00   -0.21929E+00 21020   0.594E+00    0.614E+01
DAV:   7    -0.511911558734E+03    0.15369E+03   -0.26320E+02 19820   0.707E+01    0.908E+01
DAV:   8    -0.494598176782E+03    0.17313E+02   -0.65487E+01 17690   0.405E+01    0.600E+01
DAV:   9    -0.490860580954E+03    0.37376E+01   -0.47401E+01 17250   0.347E+01    0.548E+01
DAV:  10    -0.488450970430E+03    0.24096E+01   -0.29482E+01 19230   0.242E+01    0.483E+01
DAV:  11    -0.488440572450E+03    0.10398E-01   -0.24862E+01 15950   0.315E+01    0.470E+01
DAV:  12    -0.484340331922E+03    0.41002E+01   -0.29845E+01 17760   0.298E+01    0.270E+01
DAV:  13    -0.484367843856E+03   -0.27512E-01   -0.92403E+00 18690   0.181E+01    0.187E+01
DAV:  14    -0.484656814174E+03   -0.28897E+00   -0.22961E+00 20770   0.914E+00    0.164E+01
DAV:  15    -0.485016003297E+03   -0.35919E+00   -0.48975E-01 16810   0.452E+00    0.147E+01
DAV:  16    -0.485519707635E+03   -0.50370E+00   -0.36214E-01 17010   0.103E+01    0.811E+00
DAV:  17    -0.485714557342E+03   -0.19485E+00   -0.15238E+00 21980   0.654E+00    0.110E+01
DAV:  18    -0.485567775617E+03    0.14678E+00   -0.98805E-01 17100   0.560E+00    0.470E+00
DAV:  19    -0.485507769925E+03    0.60006E-01   -0.18530E-01 16470   0.398E+00    0.337E+00
DAV:  20    -0.485480932774E+03    0.26837E-01   -0.13011E-01 21270   0.290E+00    0.277E+00
DAV:  21    -0.485457343275E+03    0.23589E-01   -0.45874E-02 21410   0.311E+00    0.206E+00
DAV:  22    -0.485438750154E+03    0.18593E-01   -0.58750E-02 22790   0.310E+00    0.112E+00
DAV:  23    -0.485437546244E+03    0.12039E-02   -0.70514E-02 18920   0.178E+00    0.785E-01
DAV:  24    -0.485438878611E+03   -0.13324E-02   -0.17347E-02 17130   0.803E-01    0.863E-01
DAV:  25    -0.485438684049E+03    0.19456E-03   -0.15825E-03 18170   0.325E-01    0.737E-01
DAV:  26    -0.485437073527E+03    0.16105E-02   -0.11482E-03 22090   0.406E-01    0.627E-01
DAV:  27    -0.485431423811E+03    0.56497E-02   -0.19449E-03 22010   0.156E+00    0.368E-01
DAV:  28    -0.485428724704E+03    0.26991E-02   -0.37232E-03 22550   0.921E-01    0.270E-01
DAV:  29    -0.485426851438E+03    0.18733E-02   -0.23393E-03 22500   0.762E-01    0.219E-01
DAV:  30    -0.485426270320E+03    0.58112E-03   -0.36816E-03 22190   0.432E-01    0.215E-01
DAV:  31    -0.485426331377E+03   -0.61058E-04   -0.12300E-03 16900   0.162E-01    0.232E-01
DAV:  32    -0.485426348658E+03   -0.17281E-04   -0.34992E-05 12410   0.832E-02    0.217E-01
DAV:  33    -0.485425829206E+03    0.51945E-03   -0.18907E-04 20500   0.385E-01    0.188E-01
DAV:  34    -0.485425106205E+03    0.72300E-03   -0.42112E-04 22480   0.543E-01    0.197E-01
DAV:  35    -0.485424714343E+03    0.39186E-03   -0.55190E-04 22080   0.341E-01    0.142E-01
DAV:  36    -0.485424660600E+03    0.53743E-04   -0.62879E-04 21770   0.158E-01    0.949E-02
DAV:  37    -0.485424665487E+03   -0.48872E-05   -0.11647E-04 15620   0.539E-02
   1 F= -.48542467E+03 E0= -.48542467E+03  d E =-.122355E-17  mag=     9.9955

S27, as DFT relaxed it:
P-1; a 4.905, b 5.269, c 23.362, α 86.1, β 88.8, γ 69.5
Ca 2i 0.761 0.363 0.592
Cu 2i 0.266 0.312 0.164
Cu 2i 0.763 0.341 0.076
Cu 1d 0.500 0.000 0.000
Cu 2i 0.001 0.072 0.761
Cu 2i 0.232 0.432 0.679
Cu 1f 0.500 0.000 0.500
P 2i 0.613 0.697 0.184
P 2i 0.889 0.261 0.944
P 2i 0.611 0.846 0.704
P 2i 0.886 0.246 0.440
O 2i 0.721 0.236 0.000
O 2i 0.810 0.448 0.152
O 2i 0.309 0.470 0.088
O 2i 0.821 0.707 0.040
O 2i 0.078 0.985 0.090
O 2i 0.215 0.314 0.759
O 2i 0.581 0.964 0.151
O 2i 0.677 0.344 0.800
O 2i 0.776 0.840 0.761
O 2i 0.714 0.254 0.496
O 2i 0.801 0.601 0.671
O 2i 0.259 0.479 0.596
O 2i 0.806 0.754 0.547
O 2i 0.129 0.982 0.594
O 2i 0.590 0.115 0.671
O 2i 0.685 0.184 0.283
Ca has 6 O at 2.18–2.49 Å; Cu has 4 or 5 O at 1.91–2.16 Å; P has 4 O at 1.50–1.57 Å.

The relaxation of S27 on the coarser k-mesh, printed by the script:
step   energy/eV  volume/Å³  force/(eV/Å)  pressure/GPa  cycles
   1  -485.41804    565.911        0.2657           0.6      37
   2  -485.45096    563.894        0.0955        -0.055      13
   3  -485.45393    564.347        0.0397         0.112      12

VASP's OSZICAR for S27, on the final 5×5×1 k-mesh:
       N       E                     dE             d eps       ncg     rms          rms(c)
DAV:   1     0.538424420781E+04    0.53842E+04   -0.19595E+05 12530   0.186E+03
DAV:   2     0.233247823286E+03   -0.51510E+04   -0.48030E+04 15970   0.853E+02
DAV:   3    -0.606981538673E+03   -0.84023E+03   -0.80523E+03 21520   0.295E+02
DAV:   4    -0.662654691685E+03   -0.55673E+02   -0.54391E+02 20400   0.988E+01
DAV:   5    -0.666290456640E+03   -0.36358E+01   -0.35816E+01 22280   0.221E+01
DAV:   6    -0.666520564463E+03   -0.23011E+00   -0.22776E+00 21010   0.603E+00    0.623E+01
DAV:   7    -0.508510650754E+03    0.15801E+03   -0.20121E+02 19870   0.696E+01    0.867E+01
DAV:   8    -0.491791046539E+03    0.16720E+02   -0.44233E+01 17750   0.397E+01    0.534E+01
DAV:   9    -0.490805028498E+03    0.98602E+00   -0.40419E+01 17810   0.337E+01    0.543E+01
DAV:  10    -0.486636587511E+03    0.41684E+01   -0.12584E+01 18170   0.242E+01    0.431E+01
DAV:  11    -0.486556671007E+03    0.79917E-01   -0.19252E+01 19960   0.246E+01    0.345E+01
DAV:  12    -0.484805710463E+03    0.17510E+01   -0.14250E+01 18800   0.213E+01    0.215E+01
DAV:  13    -0.484856030405E+03   -0.50320E-01   -0.33804E+00 16470   0.138E+01    0.121E+01
DAV:  14    -0.485132999231E+03   -0.27697E+00   -0.14333E+00 19330   0.733E+00    0.118E+01
DAV:  15    -0.485339682560E+03   -0.20668E+00   -0.31502E-01 17700   0.281E+00    0.102E+01
DAV:  16    -0.485550235416E+03   -0.21055E+00   -0.36444E-01 16920   0.725E+00    0.520E+00
DAV:  17    -0.485534935470E+03    0.15300E-01   -0.28784E-01 19570   0.392E+00    0.496E+00
DAV:  18    -0.485563558704E+03   -0.28623E-01   -0.13034E-01 20380   0.233E+00    0.424E+00
DAV:  19    -0.485533337818E+03    0.30221E-01   -0.41385E-02 16540   0.263E+00    0.287E+00
DAV:  20    -0.485507482656E+03    0.25855E-01   -0.48532E-02 18350   0.236E+00    0.179E+00
DAV:  21    -0.485505929376E+03    0.15533E-02   -0.36865E-02 17670   0.777E-01    0.172E+00
DAV:  22    -0.485500758255E+03    0.51711E-02   -0.21724E-03 20430   0.620E-01    0.142E+00
DAV:  23    -0.485479706951E+03    0.21051E-01   -0.96923E-03 20660   0.207E+00    0.107E+00
DAV:  24    -0.485472702658E+03    0.70043E-02   -0.23227E-02 22800   0.119E+00    0.918E-01
DAV:  25    -0.485471857660E+03    0.84500E-03   -0.46992E-03 16480   0.295E-01    0.885E-01
DAV:  26    -0.485471864095E+03   -0.64353E-05   -0.78945E-04 17310   0.158E-01    0.856E-01
DAV:  27    -0.485469068466E+03    0.27956E-02   -0.97909E-04 14630   0.558E-01    0.730E-01
DAV:  28    -0.485466552378E+03    0.25161E-02   -0.31669E-03 18540   0.774E-01    0.787E-01
DAV:  29    -0.485464091394E+03    0.24610E-02   -0.51410E-03 20030   0.839E-01    0.974E-01
DAV:  30    -0.485463406348E+03    0.68505E-03   -0.42541E-03 17460   0.344E-01    0.786E-01
DAV:  31    -0.485463172197E+03    0.23415E-03   -0.12043E-03 18900   0.169E-01    0.663E-01
DAV:  32    -0.485462583846E+03    0.58835E-03   -0.25697E-04 17880   0.297E-01    0.612E-01
DAV:  33    -0.485462308518E+03    0.27533E-03   -0.86041E-04 22760   0.410E-01    0.588E-01
DAV:  34    -0.485462354599E+03   -0.46081E-04   -0.73583E-04 22800   0.217E-01    0.567E-01
DAV:  35    -0.485462304692E+03    0.49907E-04   -0.16467E-04 16420   0.823E-02    0.497E-01
DAV:  36    -0.485462235857E+03    0.68835E-04   -0.11210E-04 13640   0.984E-02    0.436E-01
DAV:  37    -0.485462188368E+03    0.47489E-04   -0.23241E-05 10550   0.591E-02    0.401E-01
DAV:  38    -0.485462136820E+03    0.51548E-04   -0.42766E-05 12580   0.781E-02    0.354E-01
DAV:  39    -0.485462114634E+03    0.22186E-04   -0.72945E-05 13780   0.397E-02    0.313E-01
DAV:  40    -0.485462113317E+03    0.13171E-05   -0.97977E-06  8680   0.236E-02
   1 F= -.48546211E+03 E0= -.48546211E+03  d E =-.146288E-26  mag=     7.9980

S28, as DFT relaxed it:
P1; a 4.865, b 5.262, c 23.646, α 85.8, β 87.4, γ 69.4
Ca 0.845 0.643 0.090
Ca 0.406 0.437 0.906
Cu 0.446 0.712 0.426
Cu 0.953 0.732 0.340
Cu 0.690 0.394 0.264
Cu 0.457 0.096 0.180
Cu 0.140 0.018 0.000
Cu 0.881 0.564 0.821
Cu 0.653 0.254 0.739
Cu 0.391 0.916 0.664
Cu 0.174 0.327 0.502
Cu 0.901 0.940 0.577
P 0.792 0.099 0.446
P 0.076 0.653 0.208
P 0.304 0.132 0.318
P 0.506 0.289 0.056
P 0.751 0.812 0.938
P 0.043 0.518 0.685
P 0.261 0.992 0.796
P 0.556 0.554 0.558
O 0.913 0.630 0.266
O 0.993 0.847 0.415
O 0.498 0.864 0.350
O 0.011 0.101 0.304
O 0.277 0.379 0.350
O 0.368 0.261 0.001
O 0.883 0.901 0.172
O 0.378 0.670 0.217
O 0.477 0.151 0.261
O 0.767 0.365 0.413
O 0.837 0.245 0.048
O 0.496 0.060 0.461
O 0.087 0.400 0.177
O 0.366 0.572 0.079
O 0.463 0.067 0.099
O 0.911 0.776 0.995
O 0.868 0.496 0.741
O 0.900 0.554 0.904
O 0.449 0.727 0.828
O 0.963 0.972 0.783
O 0.240 0.242 0.828
O 0.394 0.565 0.501
O 0.848 0.787 0.653
O 0.335 0.548 0.700
O 0.428 0.021 0.739
O 0.775 0.055 0.904
O 0.851 0.594 0.542
O 0.437 0.807 0.950
O 0.073 0.271 0.652
O 0.355 0.804 0.589
O 0.581 0.288 0.590
O 0.953 0.088 0.502
Ca has 6 or 7 O at 2.18–2.51 Å; Cu has 4 or 5 O at 1.91–2.17 Å; P has 4 O at 1.50–1.57 Å.

The relaxation of S28 on the coarser k-mesh, printed by the script:
step   energy/eV  volume/Å³  force/(eV/Å)  pressure/GPa  cycles
   1  -485.41298    566.527         0.248         0.595      36
   2  -485.44134    564.981        0.0511         -0.09      14
   3  -485.44278    564.817         0.017        -0.014      14

VASP's OSZICAR for S28, on the final 5×5×1 k-mesh:
       N       E                     dE             d eps       ncg     rms          rms(c)
DAV:   1     0.535370209888E+04    0.53537E+04   -0.19579E+05 12580   0.186E+03
DAV:   2     0.228879580810E+03   -0.51248E+04   -0.47778E+04 15810   0.852E+02
DAV:   3    -0.607508515556E+03   -0.83639E+03   -0.80231E+03 21570   0.296E+02
DAV:   4    -0.662091543200E+03   -0.54583E+02   -0.53300E+02 20240   0.978E+01
DAV:   5    -0.665770266687E+03   -0.36787E+01   -0.36212E+01 22210   0.225E+01
DAV:   6    -0.666008447403E+03   -0.23818E+00   -0.23565E+00 21120   0.615E+00    0.620E+01
DAV:   7    -0.508898074434E+03    0.15711E+03   -0.22731E+02 19890   0.706E+01    0.882E+01
DAV:   8    -0.492633686434E+03    0.16264E+02   -0.51134E+01 17630   0.399E+01    0.559E+01
DAV:   9    -0.492815708346E+03   -0.18202E+00   -0.30909E+01 17370   0.382E+01    0.689E+01
DAV:  10    -0.488648311041E+03    0.41674E+01   -0.61118E+01 17430   0.308E+01    0.540E+01
DAV:  11    -0.487840866510E+03    0.80744E+00   -0.90224E+01 18150   0.255E+01    0.451E+01
DAV:  12    -0.484926961446E+03    0.29139E+01   -0.48447E+01 18460   0.239E+01    0.326E+01
DAV:  13    -0.485297791860E+03   -0.37083E+00   -0.14228E+01 19730   0.206E+01    0.299E+01
DAV:  14    -0.484401472985E+03    0.89632E+00   -0.10942E+01 16360   0.293E+01    0.158E+01
DAV:  15    -0.484983827891E+03   -0.58235E+00   -0.50983E+00 19210   0.988E+00    0.132E+01
DAV:  16    -0.485304497071E+03   -0.32067E+00   -0.53174E-01 18490   0.499E+00    0.108E+01
DAV:  17    -0.485509926088E+03   -0.20543E+00   -0.46596E-01 18710   0.945E+00    0.614E+00
DAV:  18    -0.485513657607E+03   -0.37315E-02   -0.46923E-01 19810   0.583E+00    0.468E+00
DAV:  19    -0.485487319754E+03    0.26338E-01   -0.22461E-01 16240   0.449E+00    0.329E+00
DAV:  20    -0.485482418058E+03    0.49017E-02   -0.77523E-02 17080   0.262E+00    0.231E+00
DAV:  21    -0.485462410577E+03    0.20007E-01   -0.41983E-02 19710   0.315E+00    0.132E+00
DAV:  22    -0.485459946728E+03    0.24638E-02   -0.55995E-02 21530   0.171E+00    0.884E-01
DAV:  23    -0.485456481004E+03    0.34657E-02   -0.19062E-02 18000   0.122E+00    0.702E-01
DAV:  24    -0.485455978709E+03    0.50229E-03   -0.10836E-02 16460   0.826E-01    0.565E-01
DAV:  25    -0.485455659361E+03    0.31935E-03   -0.40133E-03 19590   0.352E-01    0.493E-01
DAV:  26    -0.485454333705E+03    0.13257E-02   -0.87329E-04 17030   0.550E-01    0.400E-01
DAV:  27    -0.485452543594E+03    0.17901E-02   -0.23345E-03 21300   0.940E-01    0.365E-01
DAV:  28    -0.485450880670E+03    0.16629E-02   -0.19650E-03 22080   0.507E-01    0.330E-01
DAV:  29    -0.485448983274E+03    0.18974E-02   -0.89847E-04 21820   0.519E-01    0.267E-01
DAV:  30    -0.485447748311E+03    0.12350E-02   -0.13553E-03 21860   0.419E-01    0.207E-01
DAV:  31    -0.485447651997E+03    0.96314E-04   -0.11055E-03 16720   0.144E-01    0.213E-01
DAV:  32    -0.485447445729E+03    0.20627E-03   -0.22261E-05 11360   0.751E-02    0.212E-01
DAV:  33    -0.485446910841E+03    0.53489E-03   -0.40725E-05 12250   0.225E-01    0.228E-01
DAV:  34    -0.485446925806E+03   -0.14964E-04   -0.18014E-04 17110   0.418E-02    0.234E-01
DAV:  35    -0.485446806714E+03    0.11909E-03   -0.74761E-06  9490   0.545E-02    0.216E-01
DAV:  36    -0.485446024360E+03    0.78235E-03   -0.13355E-04 17380   0.329E-01    0.180E-01
DAV:  37    -0.485444846327E+03    0.11780E-02   -0.69594E-04 22690   0.741E-01    0.169E-01
DAV:  38    -0.485444815398E+03    0.30929E-04   -0.10939E-03 21810   0.173E-01    0.155E-01
DAV:  39    -0.485444761770E+03    0.53628E-04   -0.84259E-05 15490   0.633E-02    0.150E-01
DAV:  40    -0.485444824840E+03   -0.63070E-04   -0.62358E-05 12560   0.119E-01    0.156E-01
DAV:  41    -0.485444548437E+03    0.27640E-03   -0.12731E-04 18800   0.387E-01    0.152E-01
DAV:  42    -0.485444504217E+03    0.44220E-04   -0.17228E-04 19210   0.133E-01    0.143E-01
DAV:  43    -0.485444439141E+03    0.65076E-04   -0.30754E-05 11370   0.920E-02    0.124E-01
DAV:  44    -0.485444339454E+03    0.99687E-04   -0.14209E-05 10980   0.171E-01    0.104E-01
DAV:  45    -0.485444346807E+03   -0.73530E-05   -0.23078E-04 18410   0.608E-02    0.884E-02
DAV:  46    -0.485444364705E+03   -0.17897E-04   -0.78830E-06  8580   0.577E-02    0.848E-02
DAV:  47    -0.485444383169E+03   -0.18464E-04   -0.94117E-06  8500   0.341E-02    0.895E-02
DAV:  48    -0.485444377623E+03    0.55455E-05   -0.92609E-06  7970   0.405E-02
   1 F= -.48544438E+03 E0= -.48544438E+03  d E =-.301153E-14  mag=     8.0005

S36, as DFT relaxed it:
P1; a 4.906, b 5.280, c 11.657, α 86.0, β 88.7, γ 69.4
Ca 0.231 0.683 0.826
Cu 0.764 0.608 0.655
Cu 0.995 0.967 0.489
Cu 0.262 0.351 0.339
Cu 0.506 0.030 0.012
Cu 0.765 0.385 0.161
P 0.888 0.292 0.894
P 0.610 0.735 0.381
P 0.383 0.192 0.605
P 0.114 0.779 0.124
O 0.782 0.724 0.494
O 0.738 0.569 0.824
O 0.193 0.435 0.670
O 0.679 0.221 0.579
O 0.405 0.923 0.671
O 0.280 0.799 0.011
O 0.807 0.487 0.317
O 0.321 0.694 0.413
O 0.219 0.198 0.490
O 0.867 0.069 0.826
O 0.824 0.744 0.092
O 0.193 0.293 0.922
O 0.578 0.001 0.315
O 0.310 0.510 0.189
O 0.071 0.026 0.191
O 0.714 0.287 0.008
Ca has 6 O at 2.19–2.44 Å; Cu has 4 or 5 O at 1.91–2.17 Å; P has 4 O at 1.50–1.57 Å.

The relaxation of S36 on the coarser k-mesh, printed by the script:
step   energy/eV  volume/Å³  force/(eV/Å)  pressure/GPa  cycles
   1  -242.69398     282.56        0.2462         0.606      29
   2  -242.70995    281.808        0.0619        -0.048      13
   3  -242.71138    281.856        0.0153         0.019      12

VASP's OSZICAR for S36, on the final 5×5×2 k-mesh:
       N       E                     dE             d eps       ncg     rms          rms(c)
DAV:   1     0.266804423210E+04    0.26680E+04   -0.97887E+04 12696   0.182E+03
DAV:   2     0.896257521238E+02   -0.25784E+04   -0.24040E+04 16408   0.836E+02
DAV:   3    -0.305752054517E+03   -0.39538E+03   -0.38153E+03 21080   0.290E+02
DAV:   4    -0.331165463867E+03   -0.25413E+02   -0.24842E+02 20856   0.948E+01
DAV:   5    -0.332672495491E+03   -0.15070E+01   -0.14854E+01 21872   0.196E+01
DAV:   6    -0.332771822311E+03   -0.99327E-01   -0.98564E-01 20816   0.557E+00    0.426E+01
DAV:   7    -0.250764017760E+03    0.82008E+02   -0.88203E+01 19752   0.647E+01    0.558E+01
DAV:   8    -0.246319502957E+03    0.44445E+01   -0.16240E+01 18600   0.370E+01    0.414E+01
DAV:   9    -0.244105999785E+03    0.22135E+01   -0.52143E+00 18232   0.284E+01    0.333E+01
DAV:  10    -0.243671282685E+03    0.43472E+00   -0.57195E+00 21600   0.223E+01    0.266E+01
DAV:  11    -0.244167667944E+03   -0.49639E+00   -0.58256E+00 21640   0.183E+01    0.324E+01
DAV:  12    -0.242574514550E+03    0.15932E+01   -0.37141E+00 16336   0.222E+01    0.119E+01
DAV:  13    -0.242663624233E+03   -0.89110E-01   -0.12128E+00 18616   0.964E+00    0.754E+00
DAV:  14    -0.242731699238E+03   -0.68075E-01   -0.46187E-01 18416   0.937E+00    0.477E+00
DAV:  15    -0.242710743338E+03    0.20956E-01   -0.21544E-01 20912   0.744E+00    0.289E+00
DAV:  16    -0.242716911384E+03   -0.61680E-02   -0.16297E-01 20680   0.319E+00    0.167E+00
DAV:  17    -0.242719561430E+03   -0.26500E-02   -0.61497E-02 17032   0.268E+00    0.830E-01
DAV:  18    -0.242721436681E+03   -0.18753E-02   -0.17216E-02 16888   0.114E+00    0.618E-01
DAV:  19    -0.242720919697E+03    0.51698E-03   -0.25500E-03 21704   0.620E-01    0.423E-01
DAV:  20    -0.242720635914E+03    0.28378E-03   -0.22436E-03 21760   0.513E-01    0.275E-01
DAV:  21    -0.242720599588E+03    0.36326E-04   -0.77387E-04 16168   0.315E-01    0.208E-01
DAV:  22    -0.242720522748E+03    0.76840E-04   -0.21454E-04 19592   0.171E-01    0.154E-01
DAV:  23    -0.242720391338E+03    0.13141E-03   -0.16338E-04 20496   0.287E-01    0.102E-01
DAV:  24    -0.242720354930E+03    0.36408E-04   -0.32868E-04 23040   0.238E-01    0.549E-02
DAV:  25    -0.242720360852E+03   -0.59216E-05   -0.11625E-04 15808   0.716E-02    0.441E-02
DAV:  26    -0.242720348053E+03    0.12798E-04   -0.75621E-06 10264   0.502E-02    0.358E-02
DAV:  27    -0.242720329993E+03    0.18061E-04   -0.10064E-05 12032   0.960E-02    0.224E-02
DAV:  28    -0.242720326997E+03    0.29957E-05   -0.39121E-05 12944   0.452E-02
   1 F= -.24272033E+03 E0= -.24272033E+03  d E =-.273830E-14  mag=     4.9996

S564, as DFT relaxed it:
P-1; a 4.728, b 7.376, c 7.645, α 93.4, β 91.0, γ 91.3
Ca 1h 0.500 0.500 0.500
Cu 2i 0.941 0.576 0.839
Cu 2i 0.529 0.069 0.334
Cu 1a 0.000 0.000 0.000
P 2i 0.955 0.768 0.441
P 2i 0.446 0.743 0.042
O 2i 0.899 0.579 0.347
O 2i 0.658 0.076 0.868
O 2i 0.217 0.238 0.387
O 2i 0.854 0.919 0.331
O 2i 0.283 0.727 0.864
O 2i 0.616 0.416 0.845
O 2i 0.275 0.782 0.483
O 2i 0.231 0.242 0.996
Ca has 6 O at 2.32–2.43 Å; Cu has 4 O at 1.91–2.07 Å; P has 4 O at 1.52–1.57 Å.

The relaxation of S564 on the coarser k-mesh, printed by the script:
step   energy/eV  volume/Å³  force/(eV/Å)  pressure/GPa  cycles
   1  -242.30942     267.08        0.2822         0.779      20
   2  -242.34986    265.986        0.0562         -0.08      14
   3  -242.35155    266.017        0.0133          0.08      14

VASP's OSZICAR for S564, on the final 5×3×3 k-mesh:
       N       E                     dE             d eps       ncg     rms          rms(c)
DAV:   1     0.271200039466E+04    0.27120E+04   -0.98468E+04 11248   0.185E+03
DAV:   2     0.917240984568E+02   -0.26203E+04   -0.24430E+04 14096   0.852E+02
DAV:   3    -0.304956882626E+03   -0.39668E+03   -0.38223E+03 18552   0.295E+02
DAV:   4    -0.330197117869E+03   -0.25240E+02   -0.24633E+02 18512   0.939E+01
DAV:   5    -0.331687195799E+03   -0.14901E+01   -0.14681E+01 19384   0.196E+01
DAV:   6    -0.331783322574E+03   -0.96127E-01   -0.95305E-01 18472   0.547E+00    0.405E+01
DAV:   7    -0.248085778421E+03    0.83698E+02   -0.85139E+01 17224   0.588E+01    0.433E+01
DAV:   8    -0.244677013408E+03    0.34088E+01   -0.14725E+01 19920   0.215E+01    0.347E+01
DAV:   9    -0.242242505743E+03    0.24345E+01   -0.87284E+00 17640   0.179E+01    0.164E+01
DAV:  10    -0.242321742389E+03   -0.79237E-01   -0.30872E+00 21432   0.121E+01    0.718E+00
DAV:  11    -0.242372413613E+03   -0.50671E-01   -0.66491E-01 14232   0.765E+00    0.289E+00
DAV:  12    -0.242343566040E+03    0.28848E-01   -0.20788E-01 18312   0.303E+00    0.167E+00
DAV:  13    -0.242347899316E+03   -0.43333E-02   -0.20939E-02 16272   0.117E+00    0.926E-01
DAV:  14    -0.242351709901E+03   -0.38106E-02   -0.73888E-03 17400   0.727E-01    0.563E-01
DAV:  15    -0.242352642478E+03   -0.93258E-03   -0.29062E-03 18160   0.405E-01    0.300E-01
DAV:  16    -0.242352934193E+03   -0.29171E-03   -0.57180E-04 16048   0.197E-01    0.101E-01
DAV:  17    -0.242352969485E+03   -0.35293E-04   -0.11043E-04 15480   0.120E-01    0.505E-02
DAV:  18    -0.242352977916E+03   -0.84309E-05   -0.78846E-05 15584   0.656E-02    0.306E-02
DAV:  19    -0.242352988043E+03   -0.10127E-04   -0.24905E-05 10880   0.675E-02    0.227E-02
DAV:  20    -0.242352987405E+03    0.63791E-06   -0.68783E-06  8096   0.206E-02
   1 F= -.24235299E+03 E0= -.24235299E+03  d E =-.331539E-20  mag=     5.0000

CaCu2P2O8, as DFT relaxed it:
Fddd (origin choice 1); a 6.605, b 11.781, c 15.285, α 90.0, β 90.0, γ 90.0
Ca 8b 0.250 0.750 0.250
Cu 16c 0.875 0.625 0.375
P 16g 0.250 0.750 0.454
O 32h 0.436 0.751 0.393
O 32h 0.751 0.858 0.011
Ca has 8 O at 2.37–2.50 Å; Cu has 4 O at 1.93–1.94 Å; P has 4 O at 1.54 Å.

The relaxation of CaCu2P2O8 on the coarser k-mesh, printed by the script:
step   energy/eV  volume/Å³  force/(eV/Å)  pressure/GPa  cycles
   1  -251.03024     299.03        0.2102         0.519      20
   2  -251.01962    293.079        0.1956          1.91      13
   3   -251.0448    297.364        0.0119        -0.195      38

VASP's OSZICAR for CaCu2P2O8, on the final 4×4×3 k-mesh:
       N       E                     dE             d eps       ncg     rms          rms(c)
DAV:   1     0.278154661867E+04    0.27815E+04   -0.94094E+04  8336   0.179E+03
DAV:   2     0.114594975078E+03   -0.26670E+04   -0.24984E+04 11232   0.819E+02
DAV:   3    -0.315299470334E+03   -0.42989E+03   -0.41611E+03 14120   0.297E+02
DAV:   4    -0.342309375065E+03   -0.27010E+02   -0.26500E+02 13712   0.974E+01
DAV:   5    -0.343944157000E+03   -0.16348E+01   -0.16153E+01 14480   0.200E+01
DAV:   6    -0.344054057917E+03   -0.10990E+00   -0.10917E+00 14112   0.580E+00    0.409E+01
DAV:   7    -0.258060479040E+03    0.85994E+02   -0.81947E+01 13408   0.533E+01    0.425E+01
DAV:   8    -0.253752037800E+03    0.43084E+01   -0.12830E+01 14640   0.203E+01    0.336E+01
DAV:   9    -0.250819038863E+03    0.29330E+01   -0.10968E+01 12848   0.182E+01    0.162E+01
DAV:  10    -0.251055499493E+03   -0.23646E+00   -0.32379E+00 15120   0.104E+01    0.662E+00
DAV:  11    -0.251037478653E+03    0.18021E-01   -0.70221E-01 10664   0.896E+00    0.316E+00
DAV:  12    -0.251036378953E+03    0.10997E-02   -0.32403E-01 13280   0.356E+00    0.153E+00
DAV:  13    -0.251043795755E+03   -0.74168E-02   -0.33624E-02 10912   0.163E+00    0.739E-01
DAV:  14    -0.251045149854E+03   -0.13541E-02   -0.76669E-03 12896   0.433E-01    0.458E-01
DAV:  15    -0.251046210944E+03   -0.10611E-02   -0.15717E-03 12512   0.265E-01    0.146E-01
DAV:  16    -0.251046427593E+03   -0.21665E-03   -0.35742E-04 12856   0.104E-01    0.649E-02
DAV:  17    -0.251046456226E+03   -0.28633E-04   -0.98795E-05 12688   0.654E-02    0.547E-02
DAV:  18    -0.251046471529E+03   -0.15303E-04   -0.38413E-05 10080   0.556E-02    0.279E-02
DAV:  19    -0.251046480385E+03   -0.88559E-05   -0.16337E-05  7576   0.266E-02    0.122E-02
DAV:  20    -0.251046478638E+03    0.17464E-05   -0.50708E-06  6176   0.248E-02
   1 F= -.25104648E+03 E0= -.25104648E+03  d E =-.101459E-26  mag=     4.0000

Cu5P2O10, as DFT relaxed it:
P-1; a 5.182, b 5.245, c 7.542, α 96.7, β 90.6, γ 111.3
Cu 2i 0.290 0.624 0.052
Cu 2i 0.885 0.748 0.364
Cu 1a 0.000 0.000 0.000
P 2i 0.542 0.845 0.707
O 2i 0.954 0.682 0.115
O 2i 0.485 0.111 0.756
O 2i 0.615 0.752 0.887
O 2i 0.294 0.626 0.604
O 2i 0.193 0.102 0.399
Cu has 4 or 5 O at 1.89–2.29 Å; P has 4 O at 1.51–1.58 Å.

The relaxation of Cu5P2O10 on the coarser k-mesh, printed by the script:
step   energy/eV  volume/Å³  force/(eV/Å)  pressure/GPa  cycles
   1  -153.09798    195.413        0.5894        -1.146      20
   2  -153.12932    191.516        0.6035        -0.174      13
   3  -153.18734    187.631        0.1738         0.606      15
   4  -153.19843    188.927        0.1369         0.244      14
   5  -153.20412    189.508        0.0992         -0.14      14
   6  -153.20557    188.961        0.0257        -0.024      14
   7  -153.20574    188.664        0.0088         0.226      12
   8   -153.2057    189.081        0.0232          0.16      14
   9  -153.20409    190.216        0.0126         -0.64      15
  10  -153.20558    189.331        0.0033         -0.13      13

VASP's OSZICAR for Cu5P2O10, on the final 5×5×3 k-mesh:
       N       E                     dE             d eps       ncg     rms          rms(c)
DAV:   1     0.170785545714E+04    0.17079E+04   -0.70539E+04 13520   0.183E+03
DAV:   2     0.406150104678E+02   -0.16672E+04   -0.15343E+04 15748   0.790E+02
DAV:   3    -0.200650234212E+03   -0.24127E+03   -0.23212E+03 21104   0.283E+02
DAV:   4    -0.211913465764E+03   -0.11263E+02   -0.11001E+02 20032   0.685E+01
DAV:   5    -0.212431716703E+03   -0.51825E+00   -0.51172E+00 21864   0.147E+01
DAV:   6    -0.212455501420E+03   -0.23785E-01   -0.23623E-01 19464   0.314E+00    0.355E+01
DAV:   7    -0.155699435922E+03    0.56756E+02   -0.69643E+01 19688   0.725E+01    0.413E+01
DAV:   8    -0.154420371896E+03    0.12791E+01   -0.96912E+00 21256   0.201E+01    0.322E+01
DAV:   9    -0.153199192403E+03    0.12212E+01   -0.47332E+00 18992   0.175E+01    0.159E+01
DAV:  10    -0.153155089755E+03    0.44103E-01   -0.15832E+00 22952   0.109E+01    0.831E+00
DAV:  11    -0.153240555773E+03   -0.85466E-01   -0.41307E-01 18600   0.472E+00    0.211E+00
DAV:  12    -0.153202033202E+03    0.38523E-01   -0.11863E-01 16760   0.483E+00    0.111E+00
DAV:  13    -0.153203137034E+03   -0.11038E-02   -0.84320E-02 20248   0.198E+00    0.646E-01
DAV:  14    -0.153204275983E+03   -0.11389E-02   -0.57226E-03 17952   0.629E-01    0.315E-01
DAV:  15    -0.153204984145E+03   -0.70816E-03   -0.21096E-03 19984   0.513E-01    0.115E-01
DAV:  16    -0.153205076893E+03   -0.92748E-04   -0.37217E-04 17784   0.280E-01    0.939E-02
DAV:  17    -0.153205141024E+03   -0.64131E-04   -0.10723E-04 20024   0.782E-02    0.383E-02
DAV:  18    -0.153205180561E+03   -0.39537E-04   -0.23900E-05 13632   0.385E-02    0.190E-02
DAV:  19    -0.153205181840E+03   -0.12783E-05   -0.48860E-06  9104   0.227E-02
   1 F= -.15320518E+03 E0= -.15320518E+03  d E =-.690694E-19  mag=     5.0000

CaCu3P4O14, as DFT relaxed it:
P21/c; a 7.214, b 7.626, c 9.355, α 90.0, β 110.0, γ 90.0
Ca 2b 0.500 0.000 0.000
Cu 4e 0.188 0.130 0.521
Cu 2a 0.000 0.000 0.000
P 4e 0.593 0.948 0.698
P 4e 0.893 0.213 0.697
O 4e 0.845 0.389 0.614
O 4e 0.299 0.400 0.636
O 4e 0.628 0.814 0.589
O 4e 0.679 0.132 0.668
O 4e 0.380 0.513 0.178
O 4e 0.015 0.780 0.129
O 4e 0.000 0.409 0.125
Ca has 6 O at 2.36–2.60 Å; Cu has 6 O at 1.94–2.33 Å; P has 4 O at 1.51–1.60 Å.

The relaxation of CaCu3P4O14 on the coarser k-mesh, printed by the script:
step   energy/eV  volume/Å³  force/(eV/Å)  pressure/GPa  cycles
   1  -412.42215    503.525        0.5312        -3.025      24
   2  -412.57392      494.4        0.5121        -1.876      17
   3  -412.65698    487.561        0.2931        -0.891      17
   4  -412.66804    482.509        0.1668         0.228      17
   5  -412.68632    483.636        0.0338         0.114      16

VASP's OSZICAR for CaCu3P4O14, on the final 4×3×3 k-mesh:
       N       E                     dE             d eps       ncg     rms          rms(c)
DAV:   1     0.424344020616E+04    0.42434E+04   -0.15866E+05 11312   0.181E+03
DAV:   2     0.124806911661E+03   -0.41186E+04   -0.38518E+04 15088   0.852E+02
DAV:   3    -0.513373646361E+03   -0.63818E+03   -0.61788E+03 18392   0.281E+02
DAV:   4    -0.554457015094E+03   -0.41083E+02   -0.40180E+02 18248   0.945E+01
DAV:   5    -0.557199749119E+03   -0.27427E+01   -0.27073E+01 19360   0.200E+01
DAV:   6    -0.557379419782E+03   -0.17967E+00   -0.17802E+00 18552   0.586E+00    0.475E+01
DAV:   7    -0.423483276201E+03    0.13390E+03   -0.10726E+02 17984   0.468E+01    0.481E+01
DAV:   8    -0.416746245481E+03    0.67370E+01   -0.20134E+01 19800   0.194E+01    0.381E+01
DAV:   9    -0.412398387557E+03    0.43479E+01   -0.14572E+01 17296   0.174E+01    0.192E+01
DAV:  10    -0.412836535393E+03   -0.43815E+00   -0.68982E+00 19072   0.125E+01    0.656E+00
DAV:  11    -0.412715798289E+03    0.12074E+00   -0.14846E+00 14136   0.960E+00    0.431E+00
DAV:  12    -0.412673087764E+03    0.42711E-01   -0.75113E-01 17424   0.387E+00    0.172E+00
DAV:  13    -0.412682536478E+03   -0.94487E-02   -0.50744E-02 14816   0.159E+00    0.109E+00
DAV:  14    -0.412685214271E+03   -0.26778E-02   -0.13591E-02 17376   0.531E-01    0.661E-01
DAV:  15    -0.412686954622E+03   -0.17404E-02   -0.45448E-03 17968   0.462E-01    0.340E-01
DAV:  16    -0.412687570393E+03   -0.61577E-03   -0.95802E-04 16120   0.274E-01    0.246E-01
DAV:  17    -0.412687667565E+03   -0.97172E-04   -0.56445E-04 19360   0.185E-01    0.211E-01
DAV:  18    -0.412687634223E+03    0.33342E-04   -0.63814E-04 17888   0.241E-01    0.695E-02
DAV:  19    -0.412687638686E+03   -0.44631E-05   -0.20834E-04 14128   0.780E-02    0.435E-02
DAV:  20    -0.412687672935E+03   -0.34249E-04   -0.40424E-05 10464   0.660E-02    0.289E-02
DAV:  21    -0.412687693021E+03   -0.20085E-04   -0.30086E-05  9368   0.463E-02    0.248E-02
DAV:  22    -0.412687703742E+03   -0.10722E-04   -0.18928E-05  8584   0.361E-02
   1 F= -.41268770E+03 E0= -.41268770E+03  d E =-.194424E-12  mag=     6.0000

Cu2O, as DFT relaxed it:
Pn-3m (origin choice 1); a 4.235, b 4.235, c 4.235, α 90.0, β 90.0, γ 90.0
Cu 4c 0.250 0.250 0.750
O 2a 0.500 0.500 0.500
Cu has 2 O at 1.83 Å.

The relaxation of Cu2O on the coarser k-mesh, printed by the script:
step  energy/eV  volume/Å³  force/(eV/Å)  pressure/GPa  cycles
   1  -56.64643      76.29             0        -0.741      10
   2  -56.64732     75.835             0         0.215      14
   3  -56.64708     75.937             0         -0.15      14

VASP's OSZICAR for Cu2O, on the final 6×6×6 k-mesh:
       N       E                     dE             d eps       ncg     rms          rms(c)
DAV:   1    -0.567648509575E+02   -0.56765E+02   -0.11329E+00  2112   0.102E+01    0.436E+00
DAV:   2    -0.566947143614E+02    0.70137E-01   -0.99905E-01  2544   0.120E+01    0.218E+00
DAV:   3    -0.566586660130E+02    0.36048E-01   -0.18440E-01  2448   0.639E+00    0.559E-01
DAV:   4    -0.566584495102E+02    0.21650E-03   -0.94149E-03  2768   0.111E+00    0.275E-01
DAV:   5    -0.566588593760E+02   -0.40987E-03   -0.18225E-03  2912   0.482E-01    0.116E-01
DAV:   6    -0.566586876210E+02    0.17175E-03   -0.25945E-04  3056   0.204E-01    0.390E-02
DAV:   7    -0.566586916986E+02   -0.40776E-05   -0.12504E-04  3216   0.101E-01    0.256E-02
DAV:   8    -0.566586855274E+02    0.61713E-05   -0.14138E-05  2944   0.515E-02    0.606E-03
DAV:   9    -0.566586849053E+02    0.62208E-06   -0.24616E-06  2048   0.101E-02
   1 F= -.56658685E+02 E0= -.56658685E+02  d E =-.100981E-28
